# Phonons of NaNO3 in DFT: Na3Hg2HN6O19

Calculated with VASP (r²SCAN+rVV10) and phonopy.

## The displacements

| Run | Atom | Displacement (Å) | Energy above the undisplaced cell (meV) | Restoring force over displacement (eV/Å²) | Electronic steps |
| --- | --- | --- | --- | --- | --- |
| 1 | N 1 | −0.0083 −0.0048 −0.0176 | 12.59 | 38.734 | 10 |
| 2 | O 17 | −0.0100 0.0173 0.0000 | 9.47 | 23.706 | 13 |
| 3 | O 17 | −0.0083 −0.0048 −0.0176 | 7.58 | 14.323 | 13 |
| 4 | Na 65 | −0.0083 −0.0048 −0.0176 | 5.67 | 3.643 | 12 |
| 5 | O 17 | 0.0100 −0.0173 0.0000 | 9.87 | 24.689 | 13 |
| 6 | O 17 | 0.0083 0.0048 0.0176 | 7.78 | 14.129 | 13 |
| 7 | N 1 | 0.0083 0.0048 0.0176 | 12.58 | 38.715 | 13 |
| 8 | Na 65 | 0.0083 0.0048 0.0176 | 5.67 | 3.644 | 12 |

## The run that the report quotes

```
DAV:   4    -0.556963685135E+03    0.30272E-02   -0.27626E-02   912   0.785E-01    0.303E-01
DAV:   5    -0.556960814510E+03    0.28706E-02   -0.28957E-03   880   0.265E-01    0.679E-02
DAV:   6    -0.556960469187E+03    0.34532E-03   -0.86878E-04   976   0.113E-01    0.185E-02
DAV:   7    -0.556960408794E+03    0.60393E-04   -0.54870E-05   808   0.283E-02    0.116E-02
DAV:   8    -0.556960353674E+03    0.55120E-04   -0.56189E-06   512   0.136E-02    0.201E-03
DAV:   9    -0.556960360400E+03   -0.67252E-05   -0.31279E-06   456   0.892E-03    0.101E-03
DAV:  10    -0.556960358051E+03    0.23488E-05   -0.97884E-07   456   0.534E-03
   1 F= -.55696036E+03 E0= -.55696036E+03  d E =-.923104E-28
```

```
  FREE ENERGIE OF THE ION-ELECTRON SYSTEM (eV)
  ---------------------------------------------------
  free  energy   TOTEN  =      -556.96035805 eV

  energy  without entropy=     -556.96035805  energy(sigma->0) =     -556.96035805
 POSITION                                       TOTAL-FORCE (eV/Angst)
 -----------------------------------------------------------------------------------
     -0.00827      2.90341     -9.37368         0.633193      0.351352      0.488023
     -5.03713      2.90819     -9.35611        -0.011946      0.000232     -0.000054
      2.51856     -1.45409     -9.35611        -0.000506      0.000315     -0.000027
     -2.51856     -1.45409     -9.35611        -0.006277     -0.009651     -0.000074
      2.51856      4.36228     -4.00976        -0.001392     -0.000260     -0.000402
     -2.51856      4.36228     -4.00976         0.001449      0.002761      0.000105
      5.03713      0.00000     -4.00976        -0.002084     -0.000665     -0.000054
      0.00000      0.00000     -4.00976         0.002642      0.000695      0.000106
      0.00000      5.81637     -6.68294         0.001999     -0.007161     -0.002057
     -5.03713      5.81637     -6.68294        -0.001858     -0.001574     -0.000006
      2.51856      1.45409     -6.68294        -0.004215      0.008919      0.000351
     -2.51856      1.45409     -6.68294        -0.004633     -0.007331      0.001271
      2.51856      7.27047     -1.33659        -0.004850      0.004721     -0.002109
     -2.51856      7.27047     -1.33659        -0.008338     -0.001135      0.001226
      5.03713      2.90819     -1.33659         0.006273     -0.009222      0.000353
      0.00000      2.90819     -1.33659        -0.001894     -0.001605     -0.000022
     -1.25092      2.90819     -9.35611        -0.321684     -0.065779     -0.156484
     -6.28805      2.90819     -9.35611        -0.000590      0.000371      0.000113
      1.26764     -1.45409     -9.35611        -0.009604      0.000237      0.000313
     -3.76948     -1.45409     -9.35611        -0.005150      0.003885      0.000680
      1.26764      4.36228     -4.00976        -0.008274      0.000660      0.000651
     -3.76948      4.36228     -4.00976        -0.009891      0.000177      0.000109
      3.78621      0.00000     -4.00976        -0.007795      0.000772      0.000209
     -1.25092      0.00000     -4.00976        -0.010618      0.000593      0.000158
      0.62546      3.99152     -9.35611        -0.198414     -0.210774     -0.164117
     -4.41167      3.99152     -9.35611         0.009524      0.008995      0.000142
      3.14402     -0.37076     -9.35611         0.004174      0.006889     -0.000189
     -1.89310     -0.37076     -9.35611         0.008755      0.014625     -0.000434
      3.14402      5.44561     -4.00976         0.005272      0.007958      0.000157
     -1.89310      5.44561     -4.00976         0.003940      0.005924     -0.000375
      5.66259      1.08333     -4.00976         0.005564      0.008273     -0.000283
      0.62546      1.08333     -4.00976         0.003961      0.006781     -0.000427
     -0.62546      6.89970     -6.68294        -0.006464      0.011258     -0.000681
     -5.66259      6.89970     -6.68294        -0.004709      0.008857     -0.000068
      1.89310      2.53742     -6.68294        -0.002198      0.002421      0.001549
     -3.14402      2.53742     -6.68294        -0.004804      0.011156     -0.002664
      1.89310      8.35380     -1.33659        -0.003300      0.005920     -0.000755
     -3.14402      8.35380     -1.33659        -0.002673      0.007439     -0.002782
      4.41167      3.99152     -1.33659        -0.009022      0.014306      0.001546
     -0.62546      3.99152     -1.33659        -0.004641      0.008667     -0.000156
      1.25092      5.81637     -6.68294         0.007698      0.000975      0.001423
     -3.78621      5.81637     -6.68294         0.010306     -0.000740     -0.000604
      3.76948      1.45409     -6.68294         0.012480     -0.001895     -0.000237
     -1.26764      1.45409     -6.68294         0.011323      0.001350     -0.004715
      3.76948      7.27047     -1.33659         0.010200     -0.002920      0.001886
     -1.26764      7.27047     -1.33659         0.012967     -0.000690      0.000753
      6.28805      2.90819     -1.33659         0.004956      0.000512     -0.001065
      1.25092      2.90819     -1.33659         0.010378      0.000035      0.000098
     -0.62546      4.73305     -6.68294        -0.006200     -0.005235      0.002413
     -5.66259      4.73305     -6.68294        -0.003551     -0.006461      0.000685
      1.89310      0.37077     -6.68294        -0.005846     -0.011285     -0.000476
     -3.14402      0.37077     -6.68294        -0.002897     -0.003888      0.001320
      1.89310      6.18714     -1.33659        -0.004026     -0.009357      0.001975
     -3.14402      6.18714     -1.33659        -0.001944     -0.006268     -0.004348
      4.41167      1.82486     -1.33659        -0.004156     -0.003563      0.000198
     -0.62546      1.82486     -1.33659        -0.004274     -0.006124     -0.000172
      0.62546      1.82486     -9.35611        -0.097400     -0.066289     -0.156754
     -4.41167      1.82486     -9.35611         0.010150     -0.010834      0.000284
      3.14402     -2.53742     -9.35611         0.004787     -0.008704      0.000010
     -1.89310     -2.53742     -9.35611         0.005633     -0.002937      0.000329
      3.14402      3.27895     -4.00976         0.005340     -0.008432      0.000501
     -1.89310      3.27895     -4.00976         0.004991     -0.009385      0.000156
      5.66259     -1.08333     -4.00976         0.005469     -0.008317      0.000391
      0.62546     -1.08333     -4.00976         0.004299     -0.008212      0.000162
      0.00000      2.90819     -5.34635         0.001540      0.001162     -0.002270
     -5.03713      2.90819     -5.34635        -0.001095     -0.000008      0.000033
      2.51856     -1.45409     -5.34635         0.000444      0.000205     -0.000357
     -2.51856     -1.45409     -5.34635        -0.000381     -0.001084     -0.000308
      2.51856      4.36228      0.00000        -0.012175     -0.008383     -0.006839
     -2.51856      4.36228      0.00000        -0.000759      0.002775      0.001162
      5.03713      0.00000      0.00000        -0.001597     -0.000357      0.000251
      0.00000      0.00000      0.00000         0.006331     -0.003990      0.004870
     -2.51856      4.36228     -8.01952        -0.000350      0.007427      0.004848
     -7.55569      4.36228     -8.01952        -0.012970     -0.006217     -0.006847
      0.00000      0.00000     -8.01952         0.001997     -0.001981      0.001076
     -5.03713      0.00000     -8.01952        -0.001094     -0.001194      0.000204
      0.00000      5.81637     -2.67317        -0.001164      0.000211     -0.000287
     -5.03713      5.81637     -2.67317         0.001830      0.000776     -0.002286
      2.51856      1.45409     -2.67317        -0.000576     -0.000976      0.000055
     -2.51856      1.45409     -2.67317         0.000416      0.000297     -0.000359
 -----------------------------------------------------------------------------------
    total drift:                                0.000151      0.000029      0.000027
```

## Frequencies at the wave vectors that the supercell holds, in THz

(0.500, 0.500, 0.000): 1.67 1.67 3.07 3.07 3.74 3.74 4.10 4.10 4.65 4.65 5.47 5.47 7.25 7.25 7.36 7.36 7.73 7.73 22.06 22.06 22.10 22.10 25.03 25.03 32.95 32.95 42.25 42.25 43.63 43.63

(0.000, 0.500, 0.500): 1.94 2.10 2.30 3.25 3.39 3.43 3.61 3.96 5.01 5.46 5.86 6.22 6.34 6.40 7.50 7.77 8.02 8.05 22.04 22.08 22.09 22.10 25.02 25.04 32.94 32.96 41.38 42.18 43.23 44.04

(0.000, 0.000, 0.500): 2.49 2.49 2.49 2.49 3.50 3.50 3.83 3.83 4.56 4.56 4.56 4.56 7.43 7.43 7.43 7.43 8.24 8.24 22.16 22.16 22.16 22.16 25.07 25.07 32.96 32.96 41.81 41.81 41.81 41.81

Further known sources of error: the phonons' missing dipole–dipole term.
